# A search for the voltage window for S99: Fr3Pd5

Its self-consistent runs, the preliminary ones and those for corrections included. Energies and band edges depend on the cutoff and k-points, and different programs and functionals share no zero
| Program | Functional | Cutoff (eV) | Cell | Å³/atom | k-points | Energy (eV) | Pressure (GPa) | Largest force (eV/Å) |
| --- | --- | --- | --- | --- | --- | --- | --- | --- |
| VASP | r2scan+rvv10 (spin) | 500 | Fr2Pd3 | 39.167 | 12 | −187.03340 |  | 0.0529 |
| VASP | r2scan+rvv10 | 600 | Fr2Pd3 | 34.993 | 18 | −187.04615 | 0.001 | 0.0167 |
| VASP | r2scan+rvv10 | 600 | Fr2Pd3 | 35.082 | 18 | −187.02482 | −0.026 | 0.0199 |
| VASP | r2scan+rvv10 (spin) | 500 | Fr2Pd3 | 35.082 | 43 | −187.02520 |  | 0.0616 |
| VASP | r2scan+rvv10 | 500 | Fr2Pd3 | 35.082 | 43 | −187.02520 |  | 0.0602 |
| VASP | r2scan+rvv10 | 600 | Fr2Pd3 | 35.082 | 82 | −187.09971 | −0.124 | 0.0605 |
| VASP | r2scan+rvv10 (spin) | 500 | Li1Pd7 | 14.677 | 8 | −152.47145 |  | 0.0000 |
| VASP | r2scan+rvv10 (spin) | 600 | Li1Pd7 | 14.473 | 8 | −152.55926 | 0.066 | 0.0000 |
| VASP | r2scan+rvv10 | 500 | Li1Pd7 | 14.473 | 16 | −152.68861 |  | 0.0000 |
| VASP | r2scan+rvv10 (spin) | 500 | Li1Pd7 | 14.473 | 16 | −152.70178 |  | 0.0000 |
| VASP | r2scan+rvv10 (spin) | 500 | Li1Pd7 | 14.473 | 16 | −152.70189 |  | 0.0000 |
| VASP | r2scan+rvv10 (spin) | 500 | Li1Pd7 | 14.473 | 16 | −152.70191 |  | 0.0000 |
| VASP | r2scan+rvv10 (spin) | 500 | Li1Pd7 | 14.473 | 30 | −152.70189 |  | 0.0000 |
| VASP | r2scan+rvv10 (spin) | 600 | Li1Pd7 | 14.473 | 22 | −152.74254 | −0.362 | 0.0000 |
| VASP | r2scan+rvv10 (spin) | 500 | Li1Pd3 | 14.391 | 24 | −68.30464 |  | 0.0000 |
| VASP | r2scan+rvv10 (spin) | 600 | Li1Pd3 | 14.158 | 30 | −68.28923 | −0.108 | 0.0000 |
| VASP | r2scan+rvv10 (spin) | 600 | Li1Pd3 | 14.157 | 30 | −68.28923 | −0.105 | 0.0000 |
| VASP | r2scan+rvv10 (spin) | 500 | Li1Pd3 | 14.158 | 74 | −68.30892 |  | 0.0000 |
| VASP | r2scan+rvv10 | 500 | Li1Pd3 | 14.158 | 74 | −68.30892 |  | 0.0000 |
| VASP | r2scan+rvv10 | 600 | Li1Pd3 | 14.158 | 336 | −68.34657 | −0.341 | 0.0000 |
